# A search for the voltage window for S2: MgCu2Se3O8

Its self-consistent runs, the preliminary ones and those for corrections included. Energies and band edges depend on the cutoff and k-points, and different programs and functionals share no zero
| Program | Functional | Cutoff (eV) | Cell | Å³/atom | k-points | Energy (eV) | Pressure (GPa) | Largest force (eV/Å) |
| --- | --- | --- | --- | --- | --- | --- | --- | --- |
| VASP | r2scan+rvv10 (spin) | 500 | Cu2O2 | 10.677 | 42 | −35.73753 |  | 0.0055 |
| VASP | r2scan+rvv10 (spin) | 600 | Cu2O2 | 10.638 | 57 | −35.72753 | −0.049 | 0.0028 |
| VASP | r2scan+rvv10 | 500 | Cu2O2 | 10.638 | 86 | −35.61277 |  | 0.0047 |
| VASP | r2scan+rvv10 (spin) | 500 | Cu2O2 | 10.638 | 86 | −35.73979 |  | 0.0046 |
| VASP | r2scan+rvv10 (spin) | 500 | Cu2O2 | 10.638 | 86 | −35.78829 |  | 0.0045 |
| VASP | r2scan+rvv10 (spin) | 500 | Cu4O4 | 10.638 | 48 | −71.57899 |  | 0.0021 |
| VASP | r2scan+rvv10 (spin) | 500 | Cu4O4 | 10.638 | 48 | −71.57279 |  | 0.0023 |
| VASP | r2scan+rvv10 (spin) | 500 | Cu4O4 | 10.638 | 50 | −71.60525 |  | 0.1669 |
| VASP | r2scan+rvv10 (spin) | 500 | Cu2O2 | 10.638 | 95 | −35.73916 |  | 0.0037 |
| VASP | r2scan+rvv10 (spin) | 500 | Cu8O8 | 10.638 | 24 | −143.19536 |  | 0.0030 |
| VASP | r2scan+rvv10 (spin) | 500 | Cu4O4 | 10.638 | 44 | −71.63943 |  | 0.0031 |
| VASP | r2scan+rvv10 (spin) | 500 | Cu2O2 | 10.638 | 88 | −35.73871 |  | 0.0046 |
| VASP | r2scan+rvv10 (spin) | 600 | Cu4O4 | 10.655 | 21 | −71.61340 | 0.177 | 0.0060 |
| VASP | r2scan+rvv10 | 600 | Cu2O2 | 10.623 | 57 | −35.60779 | −0.073 | 0.0115 |
| VASP | r2scan+rvv10 (spin) | 600 | Cu4O4 | 10.655 | 58 | −71.61332 | −0.104 | 0.0072 |
| VASP | r2scan+rvv10 | 600 | Cu2O2 | 10.623 | 728 | −35.60753 | −0.034 | 0.0119 |
| VASP | r2scan+rvv10 (spin) | 500 | Cu2Se4 | 19.558 | 16 | −78.63233 |  | 0.0204 |
| VASP | r2scan+rvv10 | 600 | Cu2Se4 | 19.260 | 20 | −78.58261 | −0.057 | 0.0054 |
| VASP | r2scan+rvv10 (spin) | 500 | Cu2Se4 | 19.260 | 45 | −78.63601 |  | 0.0057 |
| VASP | r2scan+rvv10 | 500 | Cu2Se4 | 19.260 | 45 | −78.63601 |  | 0.0052 |
| VASP | r2scan+rvv10 | 600 | Cu2Se4 | 19.260 | 81 | −78.63575 | −0.075 | 0.0221 |
| VASP | r2scan+rvv10 (spin) | 500 | Cu8Se8O24 | 12.931 | 6 | −369.04888 |  | 0.5861 |
| VASP | r2scan+rvv10 (spin) | 600 | Cu8Se8O24 | 12.491 | 6 | −369.20756 | −0.095 | 0.0059 |
| VASP | r2scan+rvv10 (spin) | 600 | Cu8Se8O24 | 12.491 | 22 | −369.20939 | −0.033 | 0.0094 |
| VASP | r2scan+rvv10 | 500 | Cu8Se8O24 | 12.491 | 9 | −367.02840 |  | 0.7482 |
| VASP | r2scan+rvv10 (spin) | 500 | Cu8Se8O24 | 12.491 | 9 | −369.27782 |  | 0.0231 |
| VASP | r2scan+rvv10 (spin) | 500 | Cu8Se8O24 | 12.491 | 9 | −369.39935 |  | 0.1947 |
| VASP | r2scan+rvv10 (spin) | 500 | Cu8Se8O24 | 12.491 | 9 | −369.24737 |  | 0.0429 |
| VASP | r2scan+rvv10 (spin) | 500 | Cu8Se8O24 | 12.491 | 9 | −369.42668 |  | 0.1843 |
| VASP | r2scan+rvv10 (spin) | 500 | Cu8Se8O24 | 12.491 | 9 | −369.44989 |  | 0.1802 |
| VASP | r2scan+rvv10 (spin) | 600 | Cu8Se8O24 | 12.524 | 5 | −369.40194 | 0.022 | 0.0282 |
| VASP | r2scan+rvv10 (spin) | 500 | Mg16Se16O48 | 13.776 | 4 | −714.86198 |  | 0.2123 |
| VASP | r2scan+rvv10 | 600 | Mg16Se16O48 | 13.354 | 3 | −715.04296 | −0.014 | 0.0189 |
| VASP | r2scan+rvv10 | 600 | Mg16Se16O48 | 13.354 | 9 | −715.04381 | −0.020 | 0.0185 |
| VASP | r2scan+rvv10 (spin) | 500 | Cu4Se4 | 19.697 | 7 | −100.33970 |  | 0.0917 |
| VASP | r2scan+rvv10 | 600 | Cu4Se4 | 19.409 | 14 | −100.39428 | 0.002 | 0.0152 |
| VASP | r2scan+rvv10 (spin) | 500 | Cu4Se4 | 19.409 | 25 | −100.38199 |  | 0.0775 |
| VASP | r2scan+rvv10 | 500 | Cu4Se4 | 19.409 | 25 | −100.38199 |  | 0.0776 |
| VASP | r2scan+rvv10 | 600 | Cu4Se4 | 19.409 | 50 | −100.36423 | 0.097 | 0.0505 |
| VASP | r2scan+rvv10 (spin) | 500 | Cu4Se8 | 19.235 | 4 | −157.09503 |  | 0.1792 |
| VASP | r2scan+rvv10 (spin) | 600 | Cu4Se8 | 18.893 | 6 | −157.12029 | −0.057 | 0.0020 |
| VASP | r2scan+rvv10 | 500 | Cu4Se8 | 18.893 | 12 | −157.21841 |  | 0.0919 |
| VASP | r2scan+rvv10 (spin) | 500 | Cu4Se8 | 18.893 | 12 | −157.21841 |  | 0.0914 |
| VASP | r2scan+rvv10 (spin) | 500 | Cu4Se8 | 18.893 | 12 | −157.22809 |  | 0.0645 |
| VASP | r2scan+rvv10 (spin) | 600 | Cu4Se8 | 18.893 | 22 | −157.21651 | −0.189 | 0.1157 |
| VASP | r2scan+rvv10 (spin) | 600 | Cu4Se8 | 18.893 | 22 | −157.21651 | −0.148 | 0.1160 |
| VASP | r2scan+rvv10 (spin) | 500 | Cu16Se8O32 | 12.917 | 4 | −511.68144 |  | 0.6147 |
| VASP | r2scan+rvv10 (spin) | 600 | Cu16Se8O32 | 12.453 | 4 | −511.91841 | 0.081 | 0.0161 |
| VASP | r2scan+rvv10 (spin) | 600 | Cu16Se8O32 | 12.453 | 6 | −511.91067 | 0.120 | 0.0172 |
| VASP | r2scan+rvv10 | 500 | Cu16Se8O32 | 12.453 | 4 | −507.95950 |  | 0.6025 |
| VASP | r2scan+rvv10 (spin) | 500 | Cu16Se8O32 | 12.453 | 4 | −512.04904 |  | 0.0459 |
| VASP | r2scan+rvv10 (spin) | 500 | Cu16Se8O32 | 12.453 | 4 | −512.32629 |  | 0.2470 |
| VASP | r2scan+rvv10 (spin) | 500 | Cu16Se8O32 | 12.453 | 8 | −512.01585 |  | 0.1697 |
| VASP | r2scan+rvv10 (spin) | 600 | Cu16Se8O32 | 12.433 | 2 | −512.22818 | 0.039 | 0.0077 |
| VASP | r2scan+rvv10 (spin) | 500 | Mg4Se8O20 | 13.386 | 8 | −291.68160 |  | 0.1631 |
| VASP | r2scan+rvv10 | 600 | Mg4Se8O20 | 13.129 | 5 | −291.72971 | −0.026 | 0.0142 |
| VASP | r2scan+rvv10 | 600 | Mg4Se8O20 | 13.129 | 16 | −291.73614 | −0.055 | 0.0164 |
| VASP | r2scan+rvv10 (spin) | 500 | Cu2Se4O10 | 14.282 | 12 | −148.33471 |  | 0.2253 |
| VASP | r2scan+rvv10 (spin) | 600 | Cu2Se4O10 | 13.515 | 12 | −148.37924 | 0.194 | 0.0091 |
| VASP | r2scan+rvv10 (spin) | 600 | Cu2Se4O10 | 13.515 | 40 | −148.37933 | 0.021 | 0.0098 |
| VASP | r2scan+rvv10 | 500 | Cu2Se4O10 | 13.515 | 15 | −147.84457 |  | 0.1862 |
| VASP | r2scan+rvv10 (spin) | 500 | Cu2Se4O10 | 13.515 | 15 | −148.39492 |  | 0.0123 |
| VASP | r2scan+rvv10 (spin) | 500 | Cu2Se4O10 | 13.515 | 15 | −148.44386 |  | 0.0501 |
| VASP | r2scan+rvv10 (spin) | 500 | Cu4Se8O20 | 13.515 | 12 | −296.78697 |  | 0.0239 |
| VASP | r2scan+rvv10 (spin) | 500 | Cu2Se4O10 | 13.515 | 18 | −148.39360 |  | 0.0125 |
| VASP | r2scan+rvv10 (spin) | 500 | Cu4Se8O20 | 13.515 | 12 | −296.88097 |  | 0.0439 |
| VASP | r2scan+rvv10 (spin) | 600 | Cu2Se4O10 | 13.515 | 31 | −148.42846 | −0.062 | 0.0526 |
